# Charges and bonding: K2Na2Ca10Ag3HgCl28, polymorph S56

Calculated with VASP (r²SCAN+rVV10 and r²SCAN).

The nominal charges in K2Na2Ca10Ag3HgCl28 are K +1, Na +1, Ca +2, Ag +1, Hg +1 and Cl -1.

Charges and bonding of K2Na2Ca10Ag3HgCl28 in polymorph S56
Structure: S56 (P1), 46 atoms
Spins: parallel, as relaxed; U − J: none
Method: Bader basins of the density in r²SCAN with rVV10, by critic2

Bader charges (e) and basin volumes (Å³), as each element's mean (± is the change with lighter settings, and at least 0.01)
K: +0.85 ± 0.01, nominal charge +1, volume 20.3
Na: +0.87 ± 0.01, nominal charge +1, volume 9.0
Ca: +1.61 ± 0.01, nominal charge +2, volume 13.5, sites from +1.60 to +1.62
Ag: +0.59 ± 0.01, nominal charge +1, volume 19.5
Hg: +0.47 ± 0.01, nominal charge +1, volume 24.9
Cl: -0.78 ± 0.01, nominal charge -1, volume 32.7, sites from -0.82 to -0.64
Nominal charges are assumed with the formula, for every polymorph alike, and need not be this structure's oxidation states

Hirshfeld charges (e), as each element's mean
K +0.19, Na +0.15, Ca +0.29, Ag +0.23, Hg +0.32, Cl -0.16

Least density on the line between neighbours (e/Å³), as a mean, with their mean distance and the ELF there
Ag–Cl: 0.24 at 2.74 Å, ELF 0.11
Hg–Cl: 0.23 at 2.84 Å, ELF 0.15
Ag–Hg: 0.19 at 2.97 Å, ELF 0.12
Ca–Cl: 0.18 at 2.76 Å, ELF 0.08
Ag–Ag: 0.13 at 3.03 Å, ELF 0.07
Na–Cl: 0.09 at 2.78 Å, ELF 0.02
K–Cl: 0.08 at 3.14 Å, ELF 0.03
Na–Ca: 0.04 at 3.81 Å, ELF 0.01

Range of the smooth density's electrostatic energy at the nuclei, among each element's sites (eV; not core levels: no exchange, correlation or one-centre terms)
K 0.07, Na 0.03, Ca 0.39, Ag 0.30, Hg 0.00, Cl 0.74

Moments of 0.1 μB or more, in spheres (radii Hg 1.25 Å; the spin outside is missed, so projected moments can be larger)
Hg +0.27

Wall time and hardware
r²SCAN+rVV10, self-consistent (for the charges), in VASP at 600 eV, 46 atoms of S56 (P1), 7 k-points, 248 bands: 1362 s on 16 CPU cores (AMD EPYC)
r²SCAN+rVV10, ELF of converged orbitals (for the charges), in VASP at 600 eV, 46 atoms of S56 (P1), 7 k-points, 248 bands: 19 s on 16 CPU cores (AMD EPYC)
r²SCAN, self-consistent (for the charges' error bars), in VASP at 500 eV, 46 atoms of S56 (P1), 4 k-points, 246 bands: 613 s on 16 CPU cores (AMD EPYC)
Bader basins in critic2, 46 atoms of S56 (P1), grid 120×128×432: 19.4 s with 16 CPU threads (AMD EPYC)
Hirshfeld charges in critic2, 46 atoms of S56 (P1), grid 120×128×432: 30.7 s with 16 CPU threads (AMD EPYC)
